# Phonons of TiPbO3 in DFT: Sr5Ti9Hg3PbO27

Calculated with VASP (r²SCAN+rVV10) and phonopy.

## The displacements

| Run | Atom | Displacement (Å) | Energy above the undisplaced cell (meV) | Restoring force over displacement (eV/Å²) | Electronic steps |
| --- | --- | --- | --- | --- | --- |
| 1 | O 1 | 0.0128 −0.0064 0.0140 | 3.71 | 11.123 | 11 |
| 2 | O 1 | −0.0064 −0.0128 0.0140 | 2.97 | 7.363 | 11 |
| 3 | O 41 | 0.0128 −0.0064 0.0140 | 3.55 | 14.387 | 11 |
| 4 | Ti 61 | 0.0128 −0.0064 0.0140 | 6.35 | 24.566 | 11 |
| 5 | Pb 81 | 0.0128 −0.0064 0.0140 | 2.15 | 6.599 | 11 |
| 6 | O 1 | −0.0128 0.0064 −0.0140 | 3.07 | 10.959 | 11 |
| 7 | O 1 | 0.0064 0.0128 −0.0140 | 2.38 | 7.537 | 11 |
| 8 | O 41 | −0.0128 0.0064 −0.0140 | 4.70 | 14.949 | 11 |
| 9 | Ti 61 | −0.0128 0.0064 −0.0140 | 5.71 | 24.019 | 11 |
| 10 | Pb 81 | −0.0128 0.0064 −0.0140 | 2.76 | 6.246 | 11 |

## The run that the report quotes

```
DAV:   5    -0.201594972100E+04   -0.28878E-03   -0.32262E-02  1960   0.870E-01    0.220E-01
DAV:   6    -0.201594997547E+04   -0.25447E-03   -0.67723E-03  2040   0.355E-01    0.921E-02
DAV:   7    -0.201594995966E+04    0.15813E-04   -0.11728E-03  2144   0.139E-01    0.474E-02
DAV:   8    -0.201595000780E+04   -0.48143E-04   -0.50457E-04  2056   0.788E-02    0.277E-02
DAV:   9    -0.201595000176E+04    0.60410E-05   -0.73952E-05  1616   0.413E-02    0.130E-02
DAV:  10    -0.201595000009E+04    0.16727E-05   -0.49691E-05  1472   0.237E-02    0.599E-03
DAV:  11    -0.201594999889E+04    0.11925E-05   -0.52717E-06   904   0.139E-02
   1 F= -.20159500E+04 E0= -.20159500E+04  d E =-.136721E-22
```

```
  FREE ENERGIE OF THE ION-ELECTRON SYSTEM (eV)
  ---------------------------------------------------
  free  energy   TOTEN  =     -2015.94999889 eV

  energy  without entropy=    -2015.94999889  energy(sigma->0) =    -2015.94999889
 POSITION                                       TOTAL-FORCE (eV/Angst)
 -----------------------------------------------------------------------------------
     -5.81142    -15.49713      2.09122         0.026664     -0.009367      0.010622
      1.93714     -7.74857     10.52674        -0.014432     -0.002731     -0.019206
     -1.93714     -3.87428      2.09122         0.007200     -0.000330     -0.017863
      1.93714     -3.87428      2.09122        -0.002487      0.004972     -0.020239
     -5.81142    -11.62285      2.09122         0.012022      0.005449     -0.023258
     -1.93714    -11.62285      2.09122        -0.020304     -0.001318     -0.026060
      1.93714    -11.62285      2.09122         0.035203     -0.010075      0.002060
      1.93714    -11.62285     10.52674        -0.003554      0.002610     -0.022281
     -1.93714     -7.74857      2.09122        -0.004643      0.002944     -0.023028
      1.93714     -7.74857      2.09122        -0.007616      0.009787     -0.019753
     -1.93714     -7.74857     -2.12654        -0.010854     -0.001446     -0.032292
     -1.93714    -15.49713      6.30898        -0.004626      0.002095     -0.024300
     -5.81142    -11.62285     -2.12654         0.004693      0.003363     -0.023844
     -1.93714    -11.62285     -2.12654        -0.005376      0.006562     -0.027896
     -1.93714     -3.87428     -2.12654        -0.000595     -0.006991     -0.026281
     -1.93714    -11.62285      6.30898         0.001343     -0.000810     -0.018779
      1.93714    -11.62285      6.30898         0.012398     -0.001435     -0.026796
      5.81142     -3.87428      6.30898        -0.009689      0.000683     -0.026977
     -1.93714     -7.74857      6.30898         0.012374     -0.000183     -0.023631
      1.93714     -7.74857      6.30898         0.000114     -0.001752     -0.022145
      3.87428     -9.68571      2.09122         0.019217     -0.022578      0.004904
     -3.87428    -13.55999      2.09122        -0.006623     -0.017088     -0.017172
      0.00000    -13.55999      2.09122        -0.011658     -0.022092     -0.022349
      0.00000     -1.93714      2.09122         0.019529     -0.008069      0.008999
      0.00000    -13.55999     10.52674         0.000028      0.014620     -0.023161
     -3.87428     -9.68571      2.09122        -0.000701      0.001349     -0.021750
     -0.00000     -9.68571      2.09122        -0.013150      0.017816     -0.021284
     -0.00000     -9.68571     10.52674        -0.007538      0.013063     -0.019270
      3.87428     -9.68571     10.52674        -0.001260      0.000331     -0.023113
     -0.00000     -5.81142      2.09122        -0.001205      0.008792     -0.021479
      3.87428     -9.68571      6.30898         0.003064     -0.012872     -0.028147
     -0.00000     -5.81142     -2.12654        -0.004815     -0.002001     -0.025286
      0.00000    -13.55999      6.30898         0.003218      0.003520     -0.024402
     -3.87428     -9.68571     -2.12654         0.003269      0.010416     -0.030656
      3.87428     -5.81142      6.30898        -0.002034     -0.002812     -0.021513
     -3.87428     -9.68571      6.30898         0.000725     -0.012174     -0.023558
     -0.00000     -9.68571      6.30898         0.002049     -0.001019     -0.020097
     -0.00000     -9.68571     -2.12654        -0.008360      0.004336     -0.029620
     -0.00000    -17.43427      6.30898         0.001464      0.009900     -0.026737
     -0.00000     -5.81142      6.30898         0.001020      0.003139     -0.020844
     -3.87428     -7.74857     -4.22271         0.026810     -0.013536      0.332295
     -3.87428    -15.49713      4.21281        -0.007029     -0.000732      0.029208
     -0.00000    -15.49713      4.21281         0.001913      0.002662      0.041239
      0.00000     -3.87428      4.21281         0.002304      0.004150      0.038042
      3.87428     -7.74857      4.21281         0.001448      0.001793      0.052598
     -3.87428    -11.62285      4.21281        -0.002895     -0.003944      0.042807
      0.00000    -11.62285      4.21281        -0.004511     -0.001567      0.061674
      3.87428     -3.87428      4.21281        -0.004159      0.003989      0.038819
     -3.87428     -7.74857      4.21281        -0.000360      0.000956      0.033461
      0.00000     -7.74857      4.21281         0.002388     -0.000909      0.045077
     -3.87428     -7.74857     -0.00495        -0.000552      0.001231      0.028422
      0.00000     -7.74857     -0.00495        -0.005036      0.005245      0.032011
     -0.00000    -15.49713      8.43057         0.004394      0.005010      0.033699
     -3.87428    -11.62285     -0.00495        -0.000386      0.000556      0.035067
      3.87428     -7.74857      8.43057        -0.003079     -0.003606      0.037266
      0.00000     -3.87428     -0.00495         0.003654      0.001054      0.043473
      0.00000    -11.62285      8.43057        -0.000722      0.002525      0.040503
     -0.00000    -11.62285     -0.00495        -0.007574     -0.002227      0.027843
     -3.87428     -7.74857      8.43057         0.013741     -0.007214     -0.013621
      0.00000     -7.74857      8.43057        -0.003709     -0.002942      0.049350
     -3.86147     -7.75497     -5.97104        -0.228016      0.113984     -0.463216
     -3.87428    -15.49713      2.45053         0.060157      0.003527     -0.013863
      3.87428     -7.74857     10.88605         0.004018      0.011875     -0.023427
      0.00000     -3.87428      2.45053        -0.004667     -0.025281     -0.019312
      3.87428     -7.74857      2.45053        -0.004782     -0.048290     -0.029428
     -3.87428    -11.62285      2.45053         0.001860      0.007515     -0.023551
      0.00000    -11.62285      2.45053         0.082163      0.003367     -0.034562
     -0.00000    -11.62285     10.88605         0.004490     -0.013518     -0.020911
     -3.87428     -7.74857      2.45053         0.004197     -0.002300     -0.015253
      0.00000     -7.74857      2.45053         0.008806     -0.015405     -0.025595
     -3.87428     -7.74857     -1.76723        -0.002660      0.001338      0.020259
      0.00000     -7.74857     -1.76723         0.012274     -0.001424     -0.008678
     -0.00000    -15.49713      6.66829        -0.003227     -0.009184     -0.014080
     -3.87428    -11.62285     -1.76723        -0.001405     -0.009422     -0.015377
      3.87428     -7.74857      6.66829        -0.000297      0.009775     -0.020192
     -3.87428    -11.62285      6.66829         0.001577      0.009247     -0.021719
     -0.00000    -11.62285      6.66829        -0.006551     -0.000274     -0.027339
      3.87428     -3.87428      6.66829         0.011585     -0.003722     -0.009285
     -3.87428     -7.74857      6.66829        -0.002462      0.001165      0.020119
      0.00000     -7.74857      6.66829        -0.006342      0.000902     -0.026884
     -5.81142    -13.55999      0.50080        -0.031929      0.010069      0.020529
     -1.93714    -13.55999      0.50080         0.006241      0.004182      0.025388
      5.81142     -5.81142      8.93632         0.004348      0.046474      0.041368
     -1.93714     -9.68571      8.93632        -0.003776     -0.010731     -0.000782
      1.93714    -13.55999      8.93632        -0.002314     -0.003852      0.027636
     -1.93714     -9.68571      0.50080         0.006843     -0.003113      0.029866
      1.93714     -9.68571      0.50080         0.032720     -0.046139      0.062111
      1.93714     -9.68571      8.93632         0.002718      0.000373      0.023450
     -1.93714     -5.81142      0.50080         0.001517      0.000191      0.026124
      1.93714     -5.81142      0.50080         0.000606     -0.006287      0.025555
     -1.93714     -5.81142     -3.71696         0.018578      0.034219      0.039843
     -1.93714    -13.55999      4.71856         0.004636      0.004248      0.022763
      1.93714    -13.55999      4.71856        -0.028546     -0.013412      0.027002
     -1.93714     -9.68571     -3.71696         0.029702     -0.034302      0.054083
      1.93714    -13.55999     13.15408         0.000973      0.001932      0.025396
     -1.93714     -9.68571      4.71856         0.000295      0.000104      0.021382
      1.93714     -9.68571      4.71856        -0.018329      0.013029      0.012726
      1.93714     -9.68571     13.15408         0.005819     -0.004438      0.029007
     -1.93714     -5.81142      4.71856        -0.003107     -0.003932      0.025349
      1.93714     -5.81142      4.71856         0.001574     -0.003579      0.022751
 -----------------------------------------------------------------------------------
    total drift:                                0.004254      0.000042     -0.051984
```

## Frequencies at the wave vectors that the supercell holds, in THz

(0.000, 0.000, 0.500): 1.61 1.61 3.24 4.87 4.87 5.63 5.98 5.98 8.54 8.54 8.79 13.85 14.88 14.88 25.53

(−0.100, 0.300, −0.250): 1.67 1.72 2.49 4.34 5.40 6.29 7.48 8.35 9.33 10.00 10.55 13.44 14.28 18.43 23.83

(−0.400, 0.200, 0.000): 1.80 2.15 2.56 5.31 5.88 6.95 7.85 8.56 9.54 10.18 11.14 14.01 14.72 19.48 22.07

(−0.400, 0.200, 0.500): 1.83 2.01 2.29 4.01 5.38 6.71 7.30 8.28 9.76 10.89 12.10 12.61 13.69 18.97 24.79

(0.500, 0.500, 0.250): 2.16 2.17 2.48 3.54 5.29 5.29 6.75 9.52 9.52 12.31 12.34 13.20 13.79 19.85 24.15

Further known sources of error: the phonons' missing dipole–dipole term.
